# Inelastic neutron scattering: LuTa3SeBr22, polymorph S6

The nominal charges in LuTa3SeBr22 are Lu +3, Ta +5, Se +4 and Br -1.

Inelastic neutron scattering of polymorph S6: peaks of a powder's coherent one-phonon spectrum at 20 K, from the learned potential's phonons, averaged over Q from 2 to 10 1/Å
A peak is a bin, 0.46 meV wide, that stands over three combined standard errors above the dip between it and any higher one. The search starts after the first bin that lies wholly above 0.1 THz, and at most the ten highest are listed.
| Energy (meV) | THz | S (fm² per meV and atom) | Standard error of S over ten batches of directions |
| --- | --- | --- | --- |
| 3.9 | 0.94 | 0.6320 | ±0.0160 |
| 6.6 | 1.60 | 0.3654 | ±0.0084 |
| 7.5 | 1.82 | 0.2375 | ±0.0043 |
| 8.5 | 2.04 | 0.2100 | ±0.0039 |
| 9.4 | 2.26 | 0.2724 | ±0.0068 |
| 10.3 | 2.49 | 0.2100 | ±0.0037 |
| 12.6 | 3.04 | 0.1460 | ±0.0026 |
| 13.9 | 3.37 | 0.2305 | ±0.0047 |
| 16.2 | 3.92 | 0.0967 | ±0.0032 |
| 21.2 | 5.14 | 0.1071 | ±0.0019 |

Limits and warnings
The bars cover the sampling alone. Incoherent scattering, absorption, scattering by several phonons and the modes' widths are left out, as is which Q and E an instrument can reach.
With the force constants interpolated between the supercell's own wave vectors, S6 has imaginary modes down to 0.15i THz, which are left out of any sum that meets them. At q = (0, 1/8, −1/8) in the conventional cell's reciprocal axes, interpolation gives 0.15i THz, and a supercell that holds that wave vector gives 0.18 THz. So that mode is an artefact of the interpolation.
No separate long-range electric term is added to the phonons, so the splitting of longitudinal from transverse optical modes is missing at Γ and rough near it.

Wall time and hardware
The phonons, the pair distributions and the neutron spectra together, in the learned potential, for S6 (27 atoms in the cell): 23 s on one H100 and 20 CPU cores, both shared with up to five other calculations.
